# Local structure and the atoms' vibrations: Yb2Os3S8O24, polymorph S5

The nominal charges in Yb2Os3S8O24 are Yb +2, Os +4, S +4 and O -2.

Local structure and the atoms' vibrations of polymorph S5: near contacts, from the learned potential's harmonic phonons
| Pair | Contacts in the primitive cell | Mean length (Å) | Static variance (Å²) | Thermal σ² at 20 K (Å²) | At 300 K | Range of lengths (Å) | Range of σ² at 300 K |
| --- | --- | --- | --- | --- | --- | --- | --- |
| S–O | 23 | 1.471 | 0.0005 | 0.0014 | 0.0015 | 1.427 to 1.511 | 0.0012 to 0.0017 |
| Yb–O from 2.14 Å | 14 | 2.279 | 0.0074 | 0.0029 | 0.0058 | 2.139 to 2.448 | 0.0033 to 0.0124 |
| Yb–O from 2.67 Å | 1 | 2.666 | 0.0000 | 0.0049 | 0.0180 | 2.666 to 2.666 | 0.0180 to 0.0180 |
| Os–O | 11 | 2.018 | 0.0089 | 0.0020 | 0.0028 | 1.800 to 2.134 | 0.0018 to 0.0044 |
| Os–S | 5 | 2.194 | 0.0032 | 0.0014 | 0.0020 | 2.119 to 2.292 | 0.0018 to 0.0023 |

The atoms' vibrations in S5, where β is the reduced partition function ratio for a nominal isotope one unit heavier than the element's mean mass
| Element | Kinetic energy at 300 K (meV) | Mean force constant (N/m) | 1000 ln β per mass unit at 300 K | At 600 K |
| --- | --- | --- | --- | --- |
| O | 62.21 | 386 | 53.31 | 15.91 |
| S | 67.50 | 978 | 33.60 | 10.24 |
| Yb | 40.47 | 242 | 0.37 | 0.10 |
| Os | 42.01 | 521 | 0.65 | 0.17 |

Limits and warnings
The motion is harmonic, so the peaks are symmetric. These values have no error bar of their own.
The potential has no spins, so magnetic order, its heat capacity and its coupling to the lattice are left out.
No separate long-range electric term is added to the phonons, so the splitting of longitudinal from transverse optical modes is missing at Γ and rough near it.

Wall time and hardware
The phonons, the pair distributions and the neutron spectra together, in the learned potential, for S5 (37 atoms in the cell): 76 s on one H100 and 20 CPU cores, both shared with up to five other calculations.
